# A search under pressure: Tb2H5Cl

DFT here is VASP in r²SCAN+rVV10.

S1 at 12 GPa, as DFT relaxed it:
Cm; a 6.148, b 10.648, c 15.344, α 90.0, β 97.7, γ 90.0
Tb 4b 0.467 0.835 0.397
Tb 4b 0.604 0.834 0.809
Tb 2a 0.230 0.000 0.192
Tb 2a 0.370 0.000 0.604
Tb 4b 0.731 0.833 0.192
Tb 4b 0.367 0.334 0.604
Tb 2a 0.963 0.000 0.397
Tb 2a 0.102 0.000 0.809
H 4b 0.627 0.333 0.379
H 2a 0.300 0.000 0.462
H 2a 0.431 0.000 0.747
H 2a 0.712 0.000 0.635
H 4b 0.548 0.824 0.670
H 4b 0.527 0.847 0.540
H 4b 0.413 0.828 0.255
H 2a 0.769 0.000 0.805
H 2a 0.299 0.000 0.332
H 4b 0.569 0.333 0.205
H 4b 0.331 0.323 0.462
H 4b 0.409 0.341 0.747
H 4b 0.192 0.833 0.576
H 4b 0.260 0.833 0.779
H 4b 0.766 0.844 0.332
H 2a 0.644 0.000 0.432
H 2a 0.075 0.000 0.670
H 2a 0.986 0.000 0.540
H 2a 0.930 0.000 0.255
H 2a 0.574 0.000 0.223
Cl 2a 0.468 0.000 0.923
Cl 4b 0.361 0.835 0.078
Cl 4b 0.478 0.330 0.924
Cl 2a 0.855 0.000 0.077
Tb has 10 or 11 H/Cl at 2.04–2.71 Å.

VASP's OSZICAR for S1 at 12 GPa, and the stress from its OUTCAR, to which the script adds a correction for the finite basis (the Pulay stress):
       N       E                     dE             d eps       ncg     rms          rms(c)
DAV:   1    -0.558625224358E+03   -0.55863E+03   -0.63058E+00  5640   0.823E+00    0.443E+00
DAV:   2    -0.558630560469E+03   -0.53361E-02   -0.19668E-01  6728   0.122E+00    0.267E+00
DAV:   3    -0.558624078847E+03    0.64816E-02   -0.56872E-02  6568   0.756E-01    0.576E-01
DAV:   4    -0.558625568226E+03   -0.14894E-02   -0.20451E-02  5944   0.377E-01    0.437E-01
DAV:   5    -0.558625234405E+03    0.33382E-03   -0.16538E-03  6424   0.998E-02    0.197E-01
DAV:   6    -0.558625049308E+03    0.18510E-03   -0.37130E-04  6016   0.592E-02    0.114E-01
DAV:   7    -0.558625092190E+03   -0.42882E-04   -0.21968E-04  6224   0.360E-02    0.391E-02
DAV:   8    -0.558625079696E+03    0.12494E-04   -0.19868E-05  3168   0.137E-02
   1 F= -.55862508E+03 E0= -.55862508E+03  d E =-.114474E-20
  in kB     118.62222   118.66436   118.14702     0.00000     0.00000     0.00342
  external pressure =      118.48 kB  Pullay stress =        0.00 kB

S2 at 12 GPa, as DFT relaxed it:
P31m; a 6.148, b 6.148, c 15.246, α 90.0, β 90.0, γ 120.0
Tb 3c 0.000 0.668 0.309
Tb 3c 0.666 0.666 0.693
Tb 3c 0.000 0.669 0.898
Tb 3c 0.669 0.669 0.104
H 3c 0.682 0.682 0.246
H 3c 0.688 0.688 0.832
H 2b 0.667 0.333 0.277
H 2b 0.667 0.333 0.706
H 3c 0.646 0.646 0.962
H 3c 0.000 0.648 0.169
H 2b 0.667 0.333 0.879
H 3c 0.000 0.696 0.040
H 2b 0.667 0.333 0.075
H 3c 0.000 0.656 0.756
H 1a 0.000 0.000 0.305
H 1a 0.000 0.000 0.724
H 1a 0.000 0.000 0.931
H 1a 0.000 0.000 0.135
Cl 3c 0.659 0.659 0.423
Cl 3c 0.000 0.671 0.579
Tb has 10 or 11 H/Cl at 2.04–2.71 Å.

VASP's OSZICAR for S2 at 12 GPa, and the stress from its OUTCAR, to which the script adds a correction for the finite basis (the Pulay stress):
       N       E                     dE             d eps       ncg     rms          rms(c)
DAV:   1    -0.558638561726E+03   -0.55864E+03   -0.62884E+00  3136   0.823E+00    0.442E+00
DAV:   2    -0.558643601703E+03   -0.50400E-02   -0.20141E-01  3720   0.124E+00    0.266E+00
DAV:   3    -0.558636772385E+03    0.68293E-02   -0.57713E-02  3632   0.775E-01    0.587E-01
DAV:   4    -0.558638406400E+03   -0.16340E-02   -0.21466E-02  3328   0.385E-01    0.448E-01
DAV:   5    -0.558638049884E+03    0.35652E-03   -0.16482E-03  3592   0.994E-02    0.209E-01
DAV:   6    -0.558637845945E+03    0.20394E-03   -0.40135E-04  3352   0.606E-02    0.113E-01
DAV:   7    -0.558637886293E+03   -0.40348E-04   -0.22468E-04  3480   0.365E-02    0.395E-02
DAV:   8    -0.558637874553E+03    0.11740E-04   -0.19279E-05  1784   0.137E-02
   1 F= -.55863787E+03 E0= -.55863787E+03  d E =-.712662E-14
  in kB     117.73820   117.73820   117.96505    -0.00000     0.00000     0.00000
  external pressure =      117.81 kB  Pullay stress =        0.00 kB

S5 at 12 GPa, as DFT relaxed it:
R-3m; a 3.563, b 3.563, c 91.206, α 90.0, β 90.0, γ 120.0
Tb 6c 0.333 0.667 0.865
Tb 6c 0.333 0.667 0.767
Tb 6c 0.333 0.667 0.698
Tb 6c 0.333 0.667 0.934
H 6c 0.000 0.000 0.876
H 6c 0.000 0.000 0.778
H 6c 0.667 0.333 0.869
H 6c 0.000 0.000 0.757
H 6c 0.667 0.333 0.766
H 6c 0.000 0.000 0.709
H 6c 0.000 0.000 0.945
H 6c 0.667 0.333 0.702
H 6c 0.000 0.000 0.923
H 6c 0.667 0.333 0.933
Cl 6c 0.000 0.000 0.846
Cl 6c 0.000 0.000 0.679
Tb has 10 or 11 H/Cl at 2.06–2.69 Å.

VASP's OSZICAR for S5 at 12 GPa, and the stress from its OUTCAR, to which the script adds a correction for the finite basis (the Pulay stress):
       N       E                     dE             d eps       ncg     rms          rms(c)
DAV:   1    -0.372418314516E+03   -0.37242E+03   -0.46486E+00  4483   0.824E+00    0.367E+00
DAV:   2    -0.372417897299E+03    0.41722E-03   -0.15496E-01  5292   0.142E+00    0.245E+00
DAV:   3    -0.372405380644E+03    0.12517E-01   -0.51879E-02  5212   0.921E-01    0.546E-01
DAV:   4    -0.372407363392E+03   -0.19827E-02   -0.18708E-02  4660   0.406E-01    0.335E-01
DAV:   5    -0.372407139466E+03    0.22393E-03   -0.49296E-04  5340   0.111E-01    0.182E-01
DAV:   6    -0.372407191245E+03   -0.51779E-04   -0.86226E-04  5196   0.942E-02    0.359E-02
DAV:   7    -0.372407180130E+03    0.11115E-04   -0.12228E-04  4964   0.382E-02    0.188E-02
DAV:   8    -0.372407193490E+03   -0.13359E-04   -0.21448E-05  3212   0.117E-02    0.661E-03
DAV:   9    -0.372407190279E+03    0.32111E-05   -0.11462E-06  2508   0.438E-03
   1 F= -.37240719E+03 E0= -.37240719E+03  d E =-.352913E-11
  in kB     114.99160   114.99160   118.68401    -0.00000    -0.00000     0.00000
  external pressure =      116.22 kB  Pullay stress =        0.00 kB

TbH2Cl at 12 GPa, as DFT relaxed it:
R-3m; a 3.569, b 3.569, c 26.685, α 90.0, β 90.0, γ 120.0
Tb 6c 0.333 0.667 0.775
H 6c 0.333 0.667 0.855
H 6c 0.667 0.333 0.785
Cl 6c 0.333 0.667 0.956
Tb has 10 H/Cl at 2.08–2.69 Å.

VASP's OSZICAR for TbH2Cl at 12 GPa, and the stress from its OUTCAR, to which the script adds a correction for the finite basis (the Pulay stress):
       N       E                     dE             d eps       ncg     rms          rms(c)
DAV:   1    -0.981629501229E+02   -0.98163E+02   -0.14561E+00  4480   0.777E+00    0.213E+00
DAV:   2    -0.981576457820E+02    0.53043E-02   -0.12855E-01  4760   0.208E+00    0.141E+00
DAV:   3    -0.981497521950E+02    0.78936E-02   -0.24374E-02  4600   0.104E+00    0.474E-01
DAV:   4    -0.981508253777E+02   -0.10732E-02   -0.11005E-02  4360   0.556E-01    0.147E-01
DAV:   5    -0.981508621982E+02   -0.36820E-04   -0.32180E-04  5192   0.116E-01    0.657E-02
DAV:   6    -0.981509032626E+02   -0.41064E-04   -0.10602E-04  4384   0.561E-02    0.127E-02
DAV:   7    -0.981509024427E+02    0.81995E-06   -0.49597E-06  4384   0.120E-02
   1 F= -.98150902E+02 E0= -.98150902E+02  d E =-.512205E-15
  in kB     116.86700   116.86700   117.51880    -0.00000    -0.00000     0.00000
  external pressure =      117.08 kB  Pullay stress =        0.00 kB

TbH3 at 12 GPa, as DFT relaxed it:
Pmmn (origin choice 1); a 3.634, b 4.652, c 3.769, α 90.0, β 90.0, γ 90.0
Tb 2b 0.000 0.500 0.285
H 4e 0.000 0.747 0.805
H 2a 0.000 0.000 0.352
Tb has 12 H at 2.15–2.34 Å.

VASP's OSZICAR for TbH3 at 12 GPa, and the stress from its OUTCAR, to which the script adds a correction for the finite basis (the Pulay stress):
       N       E                     dE             d eps       ncg     rms          rms(c)
DAV:   1    -0.877339694112E+02   -0.87734E+02   -0.63746E-01  3232   0.493E+00    0.121E+00
DAV:   2    -0.877397415664E+02   -0.57722E-02   -0.39290E-02  3736   0.952E-01    0.930E-01
DAV:   3    -0.877392478790E+02    0.49369E-03   -0.26567E-03  3488   0.285E-01    0.134E-01
DAV:   4    -0.877393737159E+02   -0.12584E-03   -0.19796E-04  3632   0.725E-02    0.157E-01
DAV:   5    -0.877393276383E+02    0.46078E-04   -0.17222E-05  3488   0.256E-02    0.490E-02
DAV:   6    -0.877393164960E+02    0.11142E-04   -0.10475E-05  3512   0.152E-02    0.338E-03
DAV:   7    -0.877393170205E+02   -0.52448E-06   -0.47933E-07  1712   0.380E-03
   1 F= -.87739317E+02 E0= -.87739317E+02  d E =-.178869E-15
  in kB     117.67031   116.87349   116.70903     0.00000     0.00000     0.00000
  external pressure =      117.08 kB  Pullay stress =        0.00 kB

Further known sources of error: forms, sites, paths or phases that the search missed.
